# Phonons of W3I7 in DFT: Bi3SbW3I32

Calculated with VASP (r²SCAN+rVV10) and phonopy.

## The displacements

| Run | Atom | Displacement (Å) | Energy above the undisplaced cell (meV) | Restoring force over displacement (eV/Å²) | Electronic steps |
| --- | --- | --- | --- | --- | --- |
| 1 | I 1 | 0.0144 −0.0138 −0.0001 | 0.46 | 2.310 | 11 |
| 2 | I 1 | 0.0144 0.0138 −0.0001 | 0.58 | 2.909 | 11 |
| 3 | I 1 | −0.0048 0.0000 0.0194 | 0.82 | 4.109 | 11 |
| 4 | I 2 | 0.0144 −0.0138 −0.0001 | 1.13 | 5.673 | 11 |
| 5 | I 2 | 0.0144 0.0138 −0.0001 | 1.59 | 9.112 | 11 |
| 6 | I 2 | −0.0048 0.0000 0.0194 | 0.96 | 4.618 | 11 |
| 7 | I 3 | 0.0144 −0.0138 −0.0001 | 1.31 | 8.052 | 11 |
| 8 | I 3 | 0.0144 0.0138 −0.0001 | 1.17 | 4.399 | 11 |
| 9 | I 3 | −0.0048 0.0000 0.0194 | 0.75 | 4.462 | 11 |
| 10 | I 4 | 0.0144 −0.0138 −0.0001 | 0.92 | 2.496 | 11 |
| 11 | I 4 | 0.0144 0.0138 −0.0001 | 1.32 | 7.167 | 11 |
| 12 | I 4 | −0.0048 0.0000 0.0194 | 0.36 | 1.640 | 11 |
| 13 | I 5 | 0.0144 −0.0138 −0.0001 | 0.04 | 1.503 | 11 |
| 14 | I 5 | 0.0144 0.0138 −0.0001 | 0.30 | 4.568 | 11 |
| 15 | I 5 | −0.0048 0.0000 0.0194 | 1.64 | 5.597 | 11 |
| 16 | I 6 | 0.0144 −0.0138 −0.0001 | 1.04 | 4.631 | 11 |
| 17 | I 6 | 0.0144 0.0138 −0.0001 | 1.76 | 6.140 | 11 |
| 18 | I 6 | −0.0048 0.0000 0.0194 | 1.69 | 7.436 | 11 |
| 19 | I 7 | 0.0144 −0.0138 −0.0001 | 1.09 | 4.351 | 11 |
| 20 | I 7 | 0.0144 0.0138 −0.0001 | 0.77 | 5.717 | 11 |
| 21 | I 7 | −0.0048 0.0000 0.0194 | 1.56 | 7.181 | 11 |
| 22 | I 8 | 0.0144 −0.0138 −0.0001 | 0.81 | 3.754 | 11 |
| 23 | I 8 | −0.0048 0.0000 0.0194 | 0.53 | 2.638 | 11 |
| 24 | W 29 | 0.0144 −0.0138 −0.0001 | 4.30 | 20.786 | 11 |
| 25 | W 29 | 0.0144 0.0138 −0.0001 | 4.93 | 24.619 | 11 |
| 26 | W 29 | −0.0048 0.0000 0.0194 | 4.39 | 21.770 | 11 |
| 27 | W 30 | 0.0144 −0.0138 −0.0001 | 4.61 | 22.637 | 11 |
| 28 | W 30 | 0.0144 0.0138 −0.0001 | 4.68 | 21.897 | 11 |
| 29 | W 30 | −0.0048 0.0000 0.0194 | 3.82 | 22.172 | 11 |
| 30 | W 31 | 0.0144 −0.0138 −0.0001 | 4.20 | 22.933 | 11 |
| 31 | W 31 | 0.0144 0.0138 −0.0001 | 4.23 | 23.507 | 11 |
| 32 | W 31 | −0.0048 0.0000 0.0194 | 5.00 | 23.123 | 11 |
| 33 | I 2 | −0.0144 0.0138 0.0001 | 1.07 | 5.321 | 11 |
| 34 | I 2 | −0.0144 −0.0138 0.0001 | 1.96 | 8.651 | 11 |
| 35 | I 2 | 0.0048 0.0000 −0.0194 | 0.91 | 4.744 | 11 |
| 36 | I 3 | −0.0144 0.0138 0.0001 | 1.81 | 7.561 | 11 |
| 37 | I 3 | −0.0144 −0.0138 0.0001 | 0.59 | 4.439 | 11 |
| 38 | I 3 | 0.0048 0.0000 −0.0194 | 1.05 | 4.540 | 11 |
| 39 | I 4 | −0.0144 0.0138 0.0001 | 0.08 | 2.487 | 11 |
| 40 | I 4 | −0.0144 −0.0138 0.0001 | 1.63 | 7.620 | 11 |
| 41 | I 4 | 0.0048 0.0000 −0.0194 | 0.30 | 1.636 | 11 |
| 42 | I 5 | −0.0144 0.0138 0.0001 | 0.56 | 1.515 | 11 |
| 43 | I 5 | −0.0144 −0.0138 0.0001 | 1.56 | 4.731 | 11 |
| 44 | I 5 | 0.0048 0.0000 −0.0194 | 0.56 | 5.408 | 11 |
| 45 | I 6 | −0.0144 0.0138 0.0001 | 0.85 | 4.837 | 11 |
| 46 | I 6 | −0.0144 −0.0138 0.0001 | 0.64 | 5.858 | 11 |
| 47 | I 6 | 0.0048 0.0000 −0.0194 | 1.36 | 7.839 | 11 |
| 48 | I 7 | −0.0144 0.0138 0.0001 | 0.64 | 4.262 | 11 |
| 49 | I 7 | −0.0144 −0.0138 0.0001 | 1.56 | 5.946 | 11 |
| 50 | I 7 | 0.0048 0.0000 −0.0194 | 1.39 | 7.551 | 11 |
| 51 | I 8 | −0.0144 0.0138 0.0001 | 0.72 | 3.870 | 11 |
| 52 | W 29 | −0.0144 0.0138 0.0001 | 3.92 | 20.333 | 11 |
| 53 | W 29 | −0.0144 −0.0138 0.0001 | 5.00 | 25.032 | 11 |
| 54 | W 29 | 0.0048 0.0000 −0.0194 | 4.31 | 21.722 | 11 |
| 55 | W 30 | −0.0144 0.0138 0.0001 | 4.57 | 23.267 | 11 |
| 56 | W 30 | −0.0144 −0.0138 0.0001 | 4.12 | 22.101 | 11 |
| 57 | W 30 | 0.0048 0.0000 −0.0194 | 5.14 | 22.620 | 11 |
| 58 | W 31 | −0.0144 0.0138 0.0001 | 4.87 | 22.457 | 11 |
| 59 | W 31 | −0.0144 −0.0138 0.0001 | 5.11 | 23.238 | 11 |
| 60 | W 31 | 0.0048 0.0000 −0.0194 | 4.34 | 23.600 | 11 |
| 61 | I 1 | −0.0144 0.0138 0.0001 | 0.46 | 2.310 | 11 |
| 62 | I 1 | −0.0144 −0.0138 0.0001 | 0.58 | 2.910 | 11 |
| 63 | I 1 | 0.0048 0.0000 −0.0194 | 0.82 | 4.109 | 11 |
| 64 | I 8 | 0.0048 0.0000 −0.0194 | 0.53 | 2.637 | 11 |

## The run that the report quotes

```
DAV:   5    -0.132753232914E+04    0.16488E-02   -0.70399E-03  4464   0.235E-01    0.748E-01
DAV:   6    -0.132753229282E+04    0.36315E-04   -0.35139E-03  4240   0.127E-01    0.476E-01
DAV:   7    -0.132753227103E+04    0.21789E-04   -0.73478E-04  4480   0.756E-02    0.125E-01
DAV:   8    -0.132753226657E+04    0.44624E-05   -0.12543E-04  4336   0.313E-02    0.737E-02
DAV:   9    -0.132753226148E+04    0.50923E-05   -0.26374E-05  4360   0.151E-02    0.448E-02
DAV:  10    -0.132753226043E+04    0.10489E-05   -0.26579E-05  4024   0.112E-02    0.135E-02
DAV:  11    -0.132753226068E+04   -0.25473E-06   -0.51311E-06  3696   0.463E-03
   1 F= -.13275323E+04 E0= -.13275323E+04  d E =-.235705E-45
```

```
  FREE ENERGIE OF THE ION-ELECTRON SYSTEM (eV)
  ---------------------------------------------------
  free  energy   TOTEN  =     -1327.53226068 eV

  energy  without entropy=    -1327.53226068  energy(sigma->0) =    -1327.53226068
 POSITION                                       TOTAL-FORCE (eV/Angst)
 -----------------------------------------------------------------------------------
      2.43719      3.76702      6.00249         0.000219      0.000935      0.001074
      6.89645      3.29104      6.12019        -0.020592     -0.002820     -0.021489
      0.77735     -0.75675      6.44406        -0.007035      0.008038     -0.009583
      4.50070      0.36477      6.56498        -0.010110      0.023565     -0.000613
      3.73239      4.96083      8.34821         0.031079      0.012692     -0.020000
      9.52466      1.65934      8.57434        -0.026571      0.003586     -0.030452
      3.48380     -2.38955      8.98552        -0.008278      0.017973     -0.020410
      5.62100     -5.84346      8.99602        -0.000960      0.003875      0.001042
      7.75821     -2.38955      9.00652        -0.005472      0.021856      0.003649
      1.71735      1.65934      9.41770         0.022779     -0.015952      0.015263
      7.50961      4.96083      9.64384        -0.007860      0.004215     -0.015258
      6.74131      0.36477     11.42706         0.010149      0.019876      0.003684
     10.46465     -0.75675     11.54798         0.000985     -0.019747     -0.008431
      4.34555      3.29104     11.87185        -0.006917      0.007874     -0.000373
      3.93045     -3.76702     -0.01543        -0.001294      0.002682     -0.010948
      8.38971     -3.29104      0.10227         0.005551     -0.007274     -0.000417
      2.27062      0.75675      0.42614        -0.000547      0.020266      0.007710
      5.99396     -0.36477      0.54706        -0.009490     -0.020264     -0.003954
      5.22565     -4.96083      2.33028         0.028084     -0.011800     -0.015325
     11.01792     -1.65934      2.55642        -0.022891      0.016272     -0.014845
      4.97706      2.38955      2.96760         0.005462     -0.022346     -0.004036
      7.11427      5.84346      2.97810        -0.003036     -0.002011     -0.000612
      9.25147      2.38955      2.98860        -0.004521     -0.024444      0.001064
      3.21061     -1.65934      3.39978         0.025605      0.016845      0.012444
      9.00288     -4.96083      3.62591        -0.031423     -0.013473      0.019053
      8.23457     -0.36477      5.40914         0.006685     -0.021668      0.006466
     11.95791      0.75675      5.53005         0.001185      0.020643     -0.007510
      5.83882     -3.29104      5.85392        -0.005752     -0.008611      0.000085
      3.28439     -2.10771      6.18006         0.079997      0.053871     -0.077011
      3.69605     -4.52918      7.18507         0.024553     -0.025207      0.005824
      9.19505      4.19460      7.40587        -0.094433      0.003280      0.445453
      2.05178      4.19460     10.56676        -0.027468      0.003976      0.009827
      7.54596     -4.52918     10.80697         0.011452     -0.008698     -0.029802
      7.95762     -2.10771     11.81199         0.005132      0.006869      0.002943
      4.77765      2.10771      0.16213        -0.005064     -0.006617     -0.002581
      5.18931      4.52918      1.16715        -0.012250      0.008438      0.030300
     10.68349     -4.19460      1.40736         0.028024     -0.004548     -0.011418
      3.54504     -4.19460      4.54884        -0.013313     -0.009938     -0.002678
      9.03922      4.52918      4.78904         0.015317      0.024129     -0.184650
      9.45088      2.10771      5.79406         0.023020     -0.076338     -0.073487
 -----------------------------------------------------------------------------------
    total drift:                                0.000088      0.000126     -0.000320
```

## Frequencies at the wave vectors that the supercell holds, in THz
